# Excerpts of the magnetic runs: ZnFeNiI6 (part 2 of 4)

These runs are our DFT code's, and start from VASP's structure. Unless another functional is named they are based on r²SCAN, with a Hubbard U where the polymorph has one.

The nominal charges in ZnFeNiI6 are Zn +2, Fe +2, Ni +2 and I -1.

Our DFT code, linear response in r²SCAN+U, polymorph S185, in the lowest state of the search below, with U in = Fe 3.45 eV, Ni 4.02 eV, cell repeated 1×1×1
Crystal: 54 atoms, lattice volume = 1799.344 Å³
Fe (atom 0 and its equivalents): n₀ = 6.3080, χ₀ = -0.1164 eV⁻¹, χ = -0.0826 eV⁻¹, U = 3.508 eV
Fe (atom 1 and its equivalents): n₀ = 6.3093, χ₀ = -0.1182 eV⁻¹, χ = -0.0834 eV⁻¹, U = 3.532 eV
Fe (atom 2 and its equivalents): n₀ = 6.3078, χ₀ = -0.1163 eV⁻¹, χ = -0.0826 eV⁻¹, U = 3.507 eV
Fe (atom 3 and its equivalents): n₀ = 6.3034, χ₀ = -0.1169 eV⁻¹, χ = -0.0828 eV⁻¹, U = 3.525 eV
Fe (atom 4 and its equivalents): n₀ = 6.3093, χ₀ = -0.1181 eV⁻¹, χ = -0.0834 eV⁻¹, U = 3.527 eV
Fe (atom 5 and its equivalents): n₀ = 6.3078, χ₀ = -0.1160 eV⁻¹, χ = -0.0825 eV⁻¹, U = 3.498 eV
Ni (atom 6 and its equivalents): n₀ = 8.4097, χ₀ = -0.1808 eV⁻¹, χ = -0.1049 eV⁻¹, U = 4.004 eV
Ni (atom 7 and its equivalents): n₀ = 8.4097, χ₀ = -0.1822 eV⁻¹, χ = -0.1052 eV⁻¹, U = 4.017 eV
(the other sites' lines are left out, though they count in each element's mean)

U by element, polymorph S185. The U used comes from the state before the last search, as the mean over that element's sites, and the last column is how far it moves when recalculated in that search's lowest state
element  U used (eV)  from             change (eV)
Fe       3.45         linear response  0.07
Ni       4.02         linear response  0.0

Occupation-matrix control in r²SCAN+U, polymorph S185, Fe with 6 electrons: 9 of 9 starts converged (the shell has 5 high-spin fillings), and the lowest 9 are listed
start                         above lowest (eV an ion)  gap (eV)  moments (μB)
↑ z2 xz yz x2-y2 xy, ↓ xz     0.0000                    2.00      Fe |m| 3.65 to 3.66 Ni |m| 1.59 to 1.60 I |m| 0.00 to 0.13
↑ z2 xz yz x2-y2 xy, ↓ yz     0.0000                    2.00      Fe |m| 3.65 to 3.66 Ni |m| 1.59 to 1.60 I |m| 0.00 to 0.13
↑ z2 xz yz x2-y2 xy, ↓ xy     0.0001                    2.00      Fe |m| 3.65 to 3.66 Ni |m| 1.59 to 1.60 I |m| 0.00 to 0.13
↑ z2 xz yz x2-y2 xy, ↓ x2-y2  0.5825                    1.41      Fe |m| 3.69 to 3.69 Ni |m| 1.59 to 1.61 I |m| 0.00 to 0.13
↑ z2 xz yz x2-y2 xy, ↓ z2     0.6695                    1.26      Fe |m| 3.69 to 3.70 Ni |m| 1.59 to 1.60 I |m| 0.00 to 0.13
↑ xz yz x2-y2 xy, ↓ xz xy     1.0995                    1.08      Fe |m| 2.06 to 2.09 Ni |m| 1.59 to 1.61 I |m| 0.00 to 0.13
↑ xz yz x2-y2 xy, ↓ xz yz     1.4383                    0.34      Fe |m| 2.22 to 2.26 Ni |m| 1.59 to 1.61 I |m| 0.00 to 0.13
↑ xz yz xy, ↓ xz yz xy        2.1106                    2.10      Fe |m| 0.00 to 0.01 Ni |m| 1.59 to 1.60 I |m| 0.00 to 0.13
↑ xz yz x2-y2, ↓ xz yz x2-y2  3.4621                    1.04      Fe |m| 0.00 to 0.01 Ni |m| 1.59 to 1.60 I |m| 0.00 to 0.13

Occupation-matrix control in r²SCAN+U, polymorph S185, Ni with 8 electrons: 12 of 12 starts converged (the shell has 10 high-spin fillings), and the lowest 10 are listed
start                               above lowest (eV an ion)  gap (eV)  moments (μB)
↑ z2 xz yz x2-y2 xy, ↓ xz yz xy     0.0000                    2.00      Fe |m| 3.65 to 3.66 Ni |m| 1.59 to 1.60 I |m| 0.00 to 0.13
↑ z2 xz yz x2-y2 xy, ↓ z2 xz x2-y2  0.0000                    2.00      Fe |m| 3.65 to 3.66 Ni |m| 1.59 to 1.60 I |m| 0.00 to 0.13
↑ z2 xz yz x2-y2 xy, ↓ z2 yz x2-y2  0.0000                    2.00      Fe |m| 3.65 to 3.66 Ni |m| 1.59 to 1.60 I |m| 0.00 to 0.13
↑ z2 xz yz x2-y2 xy, ↓ z2 x2-y2 xy  0.0000                    2.00      Fe |m| 3.65 to 3.66 Ni |m| 1.59 to 1.60 I |m| 0.00 to 0.13
↑ z2 xz yz x2-y2 xy, ↓ z2 xz yz     0.1131                    1.59      Fe |m| 3.65 to 3.66 Ni |m| 1.59 to 1.69 I |m| 0.00 to 0.13
↑ xz yz x2-y2 xy, ↓ xz yz x2-y2 xy  0.3565                    1.36      Fe |m| 3.65 to 3.66 Ni |m| 0.02 to 1.60 I |m| 0.00 to 0.14
↑ z2 xz yz xy, ↓ z2 xz yz xy        0.4817                    1.50      Fe |m| 3.65 to 3.65 Ni |m| 0.01 to 1.60 I |m| 0.00 to 0.14
↑ z2 xz yz x2-y2 xy, ↓ xz yz x2-y2  0.6844                    1.28      Fe |m| 3.65 to 3.66 Ni |m| 1.69 to 1.71 I |m| 0.00 to 0.11
↑ z2 xz yz x2-y2 xy, ↓ xz x2-y2 xy  0.6998                    1.39      Fe |m| 3.65 to 3.65 Ni |m| 1.69 to 1.71 I |m| 0.00 to 0.15
↑ z2 xz yz x2-y2 xy, ↓ z2 xz xy     0.6998                    1.39      Fe |m| 3.65 to 3.65 Ni |m| 1.69 to 1.71 I |m| 0.00 to 0.15

U-ramping in r²SCAN+U, polymorph S185
share of U  E (eV)         gap (eV)
0           -352972.8284   0.736
0.1         -352971.80696  0.974
0.2         -352970.82181  1.211
0.4         -352968.94319  1.486
0.6         -352967.17634  1.647
0.8         -352965.51618  1.812
1           -352963.96108  1.987

The routes to the ground state at that U, polymorph S185. Each is named for its start, which the run is free to leave. The fillings tried have the nominal charge's count of electrons, or one within an electron of it. Where none of them beat the state that the search began with, an element's lowest filling is that state's
route                          E (eV)         gap (eV)  moments (μB)
lowest of all                  -352963.9931   2.073     Fe +3.65,+3.65,+3.65,+3.66,+3.65,+3.65 Ni -1.60,-1.59,-1.60,-1.59,-1.59,-1.59 I |m| 0.00 to 0.13
each element's lowest filling  -352963.98007  1.996     Fe +3.65,+3.66,+3.65,+3.65,+3.65,+3.65 Ni +1.60,+1.59,+1.60,+1.60,+1.59,+1.59 I |m| 0.00 to 0.13
Our code's search              -352963.9931   2.073     Fe +3.65,+3.65,+3.65,+3.66,+3.65,+3.65 Ni -1.60,-1.59,-1.60,-1.59,-1.59,-1.59 I |m| 0.00 to 0.13
U-ramping                      -352963.96108  1.987     Fe +3.66,+3.66,+3.65,+3.65,+3.65,+3.65 Ni +1.60,+1.59,+1.60,+1.60,+1.59,+1.59 I |m| 0.00 to 0.13

Unlike fillings after relaxation of the cell and atoms in r²SCAN+U+D4, polymorph S185. The spin orders are calculated on filling 1
state      atoms  volume (Å³ an atom)  space group  E (eV)         gap (eV)  moments (μB)
filling 1  54     34.617               P1           -352971.53759  1.96      Fe +3.67,+3.68,+3.68,+3.68,+3.68,+3.68 Ni +1.63,+1.62,+1.63,+1.62,+1.62,+1.62 I |m| 0.00 to 0.13
filling 2  54     34.45                P1           -352968.5947   1.328     Fe +3.67,+3.68,+3.67,+3.67,+3.68,+3.68 Ni +0.13,+0.09,-0.11,+1.63,+0.06,+1.63 I |m| 0.00 to 0.15
filling 3  54     34.669               P1           -352971.00558  1.574     Fe +3.67,+3.68,+3.67,+3.68,+3.68,+3.67 Ni +1.71,+1.62,+1.63,+1.63,+1.62,+1.62 I |m| 0.00 to 0.13

The same in HSE06+D4, polymorph S185
state      E (eV)         gap (eV)  moments (μB)
filling 1  -352495.88142  2.415     Fe +3.65,+3.65,+3.65,+3.65,+3.65,+3.65 Ni +1.57,+1.56,+1.57,+1.57,+1.56,+1.56 I |m| 0.00 to 0.15
filling 3  -352495.79095  2.387     Fe +3.64,+3.65,+3.64,+3.65,+3.65,+3.65 Ni +1.59,+1.57,+1.57,+1.57,+1.57,+1.57 I |m| 0.00 to 0.15
filling 2  -352493.64948  2.067     Fe +3.64,+3.65,+3.65,+3.65,+3.65,+3.65 Ni -0.02,+0.02,-0.02,+1.57,-0.02,+1.57 I |m| 0.00 to 0.15

The primitive cell to which the supercells and wavevectors below refer, and its spins, polymorph S185
a =   6.9435  -0.0034   0.0334  (Å; length 6.944)
b =   0.0100  12.2785   0.0008  (Å; length 12.278)
c =   0.6851   4.0886  21.9295  (Å; length 22.318)
element  fractional position   moment (μB)
Fe       0.8816 0.0541 0.8437  +3.67
Fe       0.3834 0.5507 0.8440  +3.68
Fe       0.8821 0.3836 0.8432  +3.68
Fe       0.8519 0.6152 0.1547  +3.68
Fe       0.3829 0.8865 0.8444  +3.68
Fe       0.8820 0.7189 0.8433  +3.68
Ni       0.3830 0.2186 0.8441  +1.63
Ni       0.8519 0.2802 0.1547  +1.62
Ni       0.3506 0.4463 0.1541  +1.62
Ni       0.3510 0.7845 0.1540  +1.62
Ni       0.8519 0.9499 0.1545  +1.62
Ni       0.3510 0.1152 0.1540  +1.62

Collinear spin orders in r²SCAN+U, polymorph S185: the lowest 14 of 36, each against parallel spins in its own supercell (rows of the matrix on the primitive cell)
supercell    spins                     above parallel (meV a primitive cell)  gap (eV)
100/010/001  uuuduuuddddd              -11.818                                1.98
100/010/001  uuuuuuuddddd              -8.556                                 1.98
100/010/001  uddduuuddddd              -6.415                                 2.00
100/010/001  uddduuduuuuu              -2.824                                 2.00
100/010/001  uuuuuudddddd              -2.461                                 2.00
101/010/002  udududdddddduuuuuuuuuuuu  -0.729                                 2.11
100/010/001  uuddduuddddd              0.750                                  2.00
100/020/001  uddudduuduudduuduuduuddu  1.139                                  2.04
101/010/002  ddduddduuuuududduduudddd  3.766                                  2.10
100/010/001  ududduuddddd              5.880                                  2.00
100/020/001  ddddudduuuduuuuuduuddddd  6.224                                  2.05
100/010/001  udduuuddduud              8.238                                  2.07
100/010/001  udduuuuuuddu              11.679                                 2.07
100/010/001  uuuuuuddduuu              14.474                                 2.07

The order that is called the lowest from here on, polymorph S185
uuuduuuddddd in 100/010/001

Heisenberg fit, E = −Σ J s·s′ over pairs of unit spins within 13.5 Å, polymorph S185: 36 orders, rms energy 33.371 meV, rms miss of an order that is left out 7.611 meV
pair   distance (Å)  pairs a cell  J (meV)         error (meV)
Fe–Fe  4.03–4.13     12            0.826           0.222
Fe–Fe  6.83–7.02     11            0.011           0.270
Fe–Fe  7.08–7.09     4             -0.066          0.373
Fe–Fe  7.90–8.08     14            -0.284          0.145
Fe–Fe  8.15–8.23     4             not determined
Fe–Fe  9.71–9.76     2             not determined
Fe–Fe  10.54–10.72   20            not determined
Fe–Fe  10.77–10.80   10            not determined
Fe–Fe  12.06–12.12   8             not determined
Fe–Fe  12.28–12.28   6             not determined
Fe–Fe  12.59–12.77   12            not determined
Fe–Ni  4.01–4.11     12            0.652           0.198
Fe–Ni  6.79–6.83     4             -0.070          0.362
Fe–Ni  7.05–7.06     8             -0.096          0.194
Fe–Ni  7.89–8.07     32            -0.266          0.112
Fe–Ni  8.17–8.20     4             not determined
Fe–Ni  9.69–9.85     32            -0.040          0.059
Fe–Ni  10.51–10.69   32            not determined
Fe–Ni  10.72–10.83   16            not determined
Fe–Ni  12.08–12.10   8             not determined
Fe–Ni  12.58–12.77   41            not determined
Fe–Ni  12.78–12.80   7             not determined
Ni–Ni  4.01–4.15     12            2.954           0.245
Ni–Ni  6.80–6.94     7             -0.145          0.259
Ni–Ni  7.01–7.10     8             -0.009          0.211
Ni–Ni  7.89–8.09     14            -0.744          0.138
Ni–Ni  8.13–8.22     4             not determined
Ni–Ni  9.70–9.73     2             not determined
Ni–Ni  10.52–10.69   16            not determined
Ni–Ni  10.75–10.83   14            not determined
Ni–Ni  12.06–12.12   8             not determined
Ni–Ni  12.28–12.28   6             not determined
Ni–Ni  12.58–12.78   10            not determined
Ni–Ni  12.79–12.79   2             not determined




Classical Monte Carlo on the fitted couplings, without anisotropy, polymorph S185. Those that aren't determined keep the damped fit's own values. The order parameter m is the root of the spins' share in their strongest wavevector, and the other columns are the largest cell's. χ is from the net moment's mean square with nothing subtracted, so in a cell with a net moment it grows with the cell
T (K)  m, 576 spins  m, 768 spins  m, 3456 spins  C (k_B a spin)  χ (μB/T a spin)  net moment / saturation  wavevector
3      0.486         0.705         0.544          0.98            0.131            0.008                    0.25 0 0.75
3.98   0.464         0.637         0.481          1.04            0.145            0.010                    0.25 0 0.75
5      0.466         0.698         0.479          0.99            0.128            0.010                    0.25 0 0
6.53   0.479         0.562         0.428          1.20            0.135            0.012                    0.25 0 0.75
8.67   0.466         0.459         0.381          1.50            0.153            0.015                    0 0.5 0.25
10.7   0.468         0.433         0.411          0.94            0.144            0.016                    0 0.5 0.25
14.2   0.397         0.367         0.279          1.13            0.135            0.017                    0 0.5 0.25
18.9   0.317         0.285         0.168          0.92            0.118            0.019                    0 0.5 0.25
23.3   0.273         0.245         0.138          0.69            0.0979           0.019                    0 0.5 0.25

Peaks in that Monte Carlo, polymorph S185
spins  peak of m's variance (K)  maximum of smoothed C (K)  its height (k_B a spin)
576    10.81                     5.67                       1.32
768    2.63                      7.01                       1.27
3456   9.48                      8.07                       1.59
peak of m's variance for 8 sets of couplings drawn from the fit's errors, each cooled through half as many temperatures, 576 spins (K): 2.65, 2.63, 4.22, 9.01, 6.01, 2.84, 2.66, 7.45
their standard deviation (K): 2.51
m at the lowest temperature (1.96 K), from the smallest cell to the largest: 0.453, 0.648, 0.494
the largest cell's strongest wavevector at the 25 temperatures below the peak: 0.25 0 0.5 at 9; 0.25 0 0.75 at 9; 0.25 0 0 at 5; 0 0.5 0.25 at 2
its highest m there: 0.577, too low to establish an order with one wavevector

The lowest order after its own relaxation in r²SCAN+U+D4, polymorph S185
state         atoms  volume (Å³ an atom)  space group  E (eV)         gap (eV)  moments (μB)
lowest order  54     34.617               P1           -352971.55002  1.977     Fe +3.67,+3.68,+3.67,-3.68,+3.68,+3.68 Ni +1.63,-1.62,-1.62,-1.62,-1.62,-1.62 I |m| 0.00 to 0.13



Our DFT code, the lowest of the runs with spin–orbit coupling, polymorph S185. Fully relativistic potentials give this energy a zero of its own.
  R²SCAN+U gives a shell that isn't half full too little orbital moment, in an f shell by several times, so its orbital and total
  moments here are unreliable
Magnetization: |M| = 8.0223 μB,  M = (+0.0001, +8.0223, +0.0000) μB
E sigma→0 (E₀):  -352501.818067 eV
--- Hubbard shell moments (per corrected site; Tr N in electrons; μ in μ_B) ---
  shell 0 (Fe): Tr N=6.2960  μ_S=(+0.0000, +3.6874, -0.0000)  μ_L=(+0.0020, +0.0701, -0.0002)  μ=(+0.0020, +3.7574, -0.0002)
  shell 1 (Fe): Tr N=6.2967  μ_S=(+0.0000, +3.6868, +0.0000)  μ_L=(-0.0000, +0.0728, -0.0000)  μ=(-0.0000, +3.7596, +0.0000)
  shell 2 (Fe): Tr N=6.2954  μ_S=(+0.0001, +3.6880, -0.0000)  μ_L=(+0.0021, +0.0698, -0.0002)  μ=(+0.0022, +3.7579, -0.0002)
  shell 3 (Fe): Tr N=6.2906  μ_S=(-0.0000, -3.6929, +0.0000)  μ_L=(-0.0002, -0.0717, +0.0000)  μ=(-0.0002, -3.7646, +0.0000)
  shell 4 (Fe): Tr N=6.2971  μ_S=(-0.0000, +3.6863, -0.0000)  μ_L=(-0.0001, +0.0729, +0.0001)  μ=(-0.0001, +3.7593, +0.0001)
  (the other shells' lines are left out)

Our DFT code, high-frequency dielectric tensor by linear response in HSE06, polymorph S185, and the hybrid's share of exact exchange
  4.764   -0.009   -0.002
 -0.009    4.606   -0.005
 -0.002   -0.005    3.766
3 / trace = 3 / 13.136 = 0.228
Our DFT code warned that the k-mesh looks too coarse for this response.

On the structure relaxed in r2SCAN+EpsX+D4, polymorph S185 (54 atoms, P1, 33.999 Å³ an atom). The gaps are between the points of a coarse k-mesh, and so are upper limits
method and order                E (eV)         gap (eV)  net moment (μB)  moments (μB)
r2SCAN+EpsX+D4, lowest order    -352963.40418  3.6       8.0              Fe +3.67,+3.67,+3.67,-3.67,+3.67,+3.67 Ni +1.63,-1.62,-1.63,-1.63,-1.62,-1.62 I |m| 0.00 to 0.14
r2SCAN+EpsX+D4, parallel spins  -352963.3913   3.576     36.0             Fe +3.67,+3.67,+3.67,+3.67,+3.67,+3.67 Ni +1.63,+1.63,+1.63,+1.63,+1.63,+1.63 I |m| 0.00 to 0.14
HSE06+D4, lowest order          -352496.12295  2.427     8.0              Fe +3.63,+3.64,+3.63,-3.64,+3.64,+3.64 Ni +1.56,-1.56,-1.56,-1.56,-1.55,-1.55 I |m| 0.00 to 0.15

The lowest order's own cell after that relaxation, and its moments over 0.3 μB, polymorph S185
a =   6.8754  -0.0017   0.0216  (Å; length 6.875)
b =   0.0130  12.3487  -0.0001  (Å; length 12.349)
c =   0.6437   4.1105  21.6263  (Å; length 22.023)
element  fractional position   moment (μB)
Fe       0.8823 0.0541 0.8437  +3.67
Fe       0.3847 0.5502 0.8441  +3.67
Fe       0.8833 0.3835 0.8433  +3.67
Fe       0.8513 0.6153 0.1546  -3.67
Fe       0.3839 0.8868 0.8445  +3.67
Fe       0.8831 0.7188 0.8434  +3.67
Ni       0.3837 0.2186 0.8441  +1.63
Ni       0.8514 0.2802 0.1545  -1.62
Ni       0.3501 0.4464 0.1539  -1.63
Ni       0.3503 0.7846 0.1539  -1.63
Ni       0.8512 0.9501 0.1544  -1.62
Ni       0.3504 0.1153 0.1538  -1.62

Starting structure, polymorph S188, as r²SCAN+rVV10 relaxed it
atoms  volume (Å³ an atom)
18     32.356

Our DFT code, linear response in r²SCAN+U, polymorph S188, in a first state, with U in = Fe 4.0 eV, Ni 4.0 eV, cell repeated 2×1×1
Crystal: 36 atoms, lattice volume = 1164.814 Å³
Fe (atom 0 and its equivalents): n₀ = 6.2775, χ₀ = -0.1041 eV⁻¹, χ = -0.0774 eV⁻¹, U = 3.315 eV
Fe (atom 1 and its equivalents): n₀ = 6.2795, χ₀ = -0.1047 eV⁻¹, χ = -0.0777 eV⁻¹, U = 3.314 eV
Ni (atom 2 and its equivalents): n₀ = 8.4044, χ₀ = -0.1822 eV⁻¹, χ = -0.1063 eV⁻¹, U = 3.918 eV
Ni (atom 3 and its equivalents): n₀ = 8.4013, χ₀ = -0.1808 eV⁻¹, χ = -0.1059 eV⁻¹, U = 3.908 eV

Our DFT code, linear response in r²SCAN+U, polymorph S188, in the lowest state of the search below, with U in = Fe 3.31 eV, Ni 3.91 eV, cell repeated 2×1×1
Crystal: 36 atoms, lattice volume = 1164.814 Å³
Fe (atom 0 and its equivalents): n₀ = 6.3030, χ₀ = -0.1158 eV⁻¹, χ = -0.0824 eV⁻¹, U = 3.495 eV
Fe (atom 1 and its equivalents): n₀ = 6.3046, χ₀ = -0.1164 eV⁻¹, χ = -0.0827 eV⁻¹, U = 3.503 eV
Ni (atom 2 and its equivalents): n₀ = 8.4081, χ₀ = -0.1839 eV⁻¹, χ = -0.1057 eV⁻¹, U = 4.020 eV
Ni (atom 3 and its equivalents): n₀ = 8.4051, χ₀ = -0.1825 eV⁻¹, χ = -0.1054 eV⁻¹, U = 4.012 eV



Occupation-matrix control in r²SCAN+U, polymorph S188, Fe with 6 electrons: 9 of 9 starts converged (the shell has 5 high-spin fillings), and the lowest 9 are listed
start                         above lowest (eV an ion)  gap (eV)  moments (μB)
↑ z2 xz yz x2-y2 xy, ↓ xz     0.0000                    1.86      Fe +3.66,+3.66 Ni +1.59,+1.59 I |m| 0.00 to 0.14
↑ z2 xz yz x2-y2 xy, ↓ xy     0.0000                    1.86      Fe +3.66,+3.66 Ni +1.59,+1.59 I |m| 0.00 to 0.14
↑ z2 xz yz x2-y2 xy, ↓ yz     0.0064                    1.86      Fe +3.67,+3.66 Ni +1.59,+1.59 I |m| 0.00 to 0.14
↑ z2 xz yz x2-y2 xy, ↓ x2-y2  0.5654                    1.45      Fe +3.70,+3.69 Ni +1.59,+1.59 I |m| 0.00 to 0.14
↑ z2 xz yz x2-y2 xy, ↓ z2     0.6464                    1.43      Fe +3.70,+3.70 Ni +1.59,+1.59 I |m| 0.00 to 0.14
↑ xz yz x2-y2 xy, ↓ xz yz     1.4010                    0.39      Fe +2.27,+2.27 Ni +1.59,+1.59 I |m| 0.00 to 0.14
↑ xz yz x2-y2 xy, ↓ xz xy     1.4317                    0.32      Fe +2.26,+2.26 Ni +1.59,+1.59 I |m| 0.00 to 0.14
↑ xz yz xy, ↓ xz yz xy        2.1044                    1.86      Fe +0.00,+0.00 Ni +1.59,+1.59 I |m| 0.00 to 0.14
↑ xz yz x2-y2, ↓ xz yz x2-y2  3.3970                    1.35      Fe +0.00,+0.00 Ni +1.59,+1.59 I |m| 0.00 to 0.14

Occupation-matrix control in r²SCAN+U, polymorph S188, Ni with 8 electrons: 12 of 12 starts converged (the shell has 10 high-spin fillings), and the lowest 10 are listed
start                               above lowest (eV an ion)  gap (eV)  moments (μB)
↑ z2 xz yz x2-y2 xy, ↓ z2 x2-y2 xy  0.0000                    1.86      Fe +3.66,+3.66 Ni +1.59,+1.59 I |m| 0.00 to 0.14
↑ z2 xz yz x2-y2 xy, ↓ z2 yz x2-y2  0.0000                    1.86      Fe +3.66,+3.66 Ni +1.59,+1.59 I |m| 0.00 to 0.14
↑ z2 xz yz x2-y2 xy, ↓ z2 xz x2-y2  0.0000                    1.86      Fe +3.66,+3.66 Ni +1.59,+1.59 I |m| 0.00 to 0.14
↑ z2 xz yz x2-y2 xy, ↓ xz yz xy     0.0001                    1.85      Fe +3.66,+3.66 Ni +1.59,+1.59 I |m| 0.00 to 0.14
↑ z2 xz yz x2-y2 xy, ↓ z2 xz yz     0.0001                    1.86      Fe +3.66,+3.66 Ni +1.59,+1.59 I |m| 0.00 to 0.14
↑ xz yz x2-y2 xy, ↓ xz yz x2-y2 xy  0.0134                    1.84      Fe +3.66,+3.66 Ni -1.60,+1.61
↑ z2 xz yz x2-y2 xy, ↓ yz x2-y2 xy  0.6598                    1.28      Fe +3.66,+3.66 Ni +1.68,+1.68
↑ z2 xz yz x2-y2 xy, ↓ z2 yz xy     0.6599                    1.28      Fe +3.66,+3.66 Ni +1.68,+1.68
↑ z2 xz yz x2-y2 xy, ↓ z2 xz xy     0.6616                    1.28      Fe +3.66,+3.66 Ni +1.68,+1.69
↑ z2 xz yz x2-y2 xy, ↓ xz x2-y2 xy  0.6616                    1.27      Fe +3.66,+3.66 Ni +1.68,+1.69

U-ramping in r²SCAN+U, polymorph S188
share of U  E (eV)         gap (eV)
0           -117657.47455  0.643
0.1         -117657.14373  0.929
0.2         -117656.82563  1.202
0.4         -117656.22034  1.477
0.6         -117655.65136  1.595
0.8         -117655.11648  1.72
1           -117654.61509  1.862

The routes to the ground state at that U, polymorph S188. Each is named for its start, which the run is free to leave. The fillings tried have the nominal charge's count of electrons, or one within an electron of it. Where none of them beat the state that the search began with, an element's lowest filling is that state's
route                          E (eV)         gap (eV)  moments (μB)
lowest of all                  -117654.62803  1.861     Fe +3.66,+3.66 Ni +1.59,+1.59 I |m| 0.00 to 0.14
each element's lowest filling  -117654.62803  1.861     Fe +3.66,+3.66 Ni +1.59,+1.59 I |m| 0.00 to 0.14
Our code's search              -117654.62164  1.874     Fe +3.66,+3.66 Ni -1.59,-1.59 I |m| 0.00 to 0.14
U-ramping                      -117654.61509  1.862     Fe +3.67,+3.66 Ni +1.59,+1.59 I |m| 0.00 to 0.14

Unlike fillings after relaxation of the cell and atoms in r²SCAN+U+D4, polymorph S188. The spin orders are calculated on filling 1
state      atoms  volume (Å³ an atom)  space group  E (eV)         gap (eV)  moments (μB)
filling 1  18     33.541               P1           -117657.19353  1.823     Fe +3.68,+3.68 Ni +1.62,+1.62 I |m| 0.00 to 0.13
filling 2  18     33.539               P1           -117657.19345  1.825     Fe +3.68,+3.68 Ni +1.62,+1.62 I |m| 0.00 to 0.13

The primitive cell to which the supercells and wavevectors below refer, and its spins, polymorph S188
a =   4.0786   0.0001  -0.0065  (Å; length 4.079)
b =   0.0029   7.1113  -0.0104  (Å; length 7.111)
c =  -0.0098   2.4978  20.8117  (Å; length 20.961)
element  fractional position   moment (μB)
Fe       0.0080 0.9412 0.1620  +3.68
Fe       0.5081 0.4405 0.1615  +3.68
Ni       0.5042 0.5590 0.8365  +1.62
Ni       0.0041 0.0580 0.8363  +1.62

Collinear spin orders in r²SCAN+U, polymorph S188: the lowest 14 of 51, each against parallel spins in its own supercell (rows of the matrix on the primitive cell)
supercell    spins         above parallel (meV a primitive cell)  gap (eV)
100/011/002  uuuudduu      -5.274                                 1.83
100/011/003  uuuudduudduu  -4.959                                 1.83
101/010/003  uudddudduddd  -4.692                                 1.82
101/010/003  uuuudduudduu  -4.680                                 1.82
100/011/003  uuuuduuudduu  -4.384                                 1.83
100/010/001  uudd          -4.099                                 1.83
100/010/001  uduu          -2.790                                 1.83
101/010/002  uuuudduu      -2.776                                 1.82
100/011/003  uuuududdddud  -1.968                                 1.86
100/011/003  uuuudududddd  -1.598                                 1.86
100/011/003  uuuuuddududd  -1.180                                 1.85
100/011/002  uuuudddd      -0.898                                 1.88
100/011/003  uuddduuddduu  -0.609                                 1.85
100/011/002  uududdud      -0.436                                 1.88

The order that is called the lowest from here on, polymorph S188
uuuudduu in 100/011/002

Heisenberg fit, E = −Σ J s·s′ over pairs of unit spins within 13.5 Å, polymorph S188: 51 orders, rms energy 12.860 meV, rms miss of an order that is left out 0.834 meV
pair   distance (Å)  pairs a cell  J (meV)  error (meV)
Fe–Fe  4.08–4.11     6             0.089    0.044
Fe–Fe  7.07–7.11     6             -0.024   0.036
Fe–Fe  8.16–8.20     6             -0.292   0.028
Fe–Fe  10.79–10.82   8             -0.043   0.034
Fe–Fe  10.85–10.87   4             -0.036   0.037
Fe–Fe  12.24–12.24   2             0.415    0.062
Fe–Fe  12.29–12.30   4             -0.029   0.031
Fe–Ni  6.76–6.78     2             -0.006   0.071
Fe–Ni  7.90–7.93     12            -0.087   0.030
Fe–Ni  9.78–9.81     10            -0.142   0.022
Fe–Ni  9.84–9.84     2             -0.051   0.063
Fe–Ni  10.60–10.62   8             0.023    0.031
Fe–Ni  10.65–10.66   4             -0.015   0.042
Fe–Ni  12.73–12.77   16            0.058    0.030
Fe–Ni  12.78–12.83   8             -0.063   0.040
Ni–Ni  4.08–4.11     6             3.157    0.046
Ni–Ni  7.07–7.11     6             0.090    0.036
Ni–Ni  8.16–8.20     6             -0.928   0.028
Ni–Ni  10.79–10.82   8             -0.048   0.034
Ni–Ni  10.85–10.87   4             -0.002   0.038
Ni–Ni  12.24–12.24   2             -0.120   0.062
Ni–Ni  12.29–12.31   4             -0.051   0.032

Our DFT code, HSE06, polymorph S188, the lowest order, run in supercell 100/011/002
Crystal: 36 atoms, lattice volume = 1207.475 Å³
Magnetization: 8.0000 μB (300.0000 up, 292.0000 down)
Absolute magnetization: 24.3638 μB (∫|ρ↑−ρ↓|, with the PAW one-centre terms)
E sigma→0 (E₀):  -234986.198432 eV

Our DFT code, HSE06, polymorph S188, a rival (uudd in 100/010/001), run in supercell 100/011/002
Crystal: 36 atoms, lattice volume = 1207.475 Å³
Magnetization: 8.0000 μB (300.0000 up, 292.0000 down)
Absolute magnetization: 24.6118 μB (∫|ρ↑−ρ↓|, with the PAW one-centre terms)
E sigma→0 (E₀):  -234986.194486 eV

That rival above the lowest order, polymorph S188. It is the closest among the orders that fit one supercell with the lowest, kept their moments before the hybrid and differ from it in the fitted pairs' alignments. The hybrid's difference is rounded to a hundredth of a meV
functional  meV a primitive cell
r²SCAN+U    1.175
HSE06       1.970
other orders that lie below that rival in r²SCAN+U and weren't run in HSE06: 4, the nearest within 0.314 meV of the lowest

Classical Monte Carlo on the fitted couplings, without anisotropy, polymorph S188. The order parameter m is the root of the spins' share in their strongest wavevector, and the other columns are the largest cell's. χ is from the net moment's mean square with nothing subtracted, so in a cell with a net moment it grows with the cell
T (K)  m, 480 spins  m, 896 spins  m, 3840 spins  C (k_B a spin)  χ (μB/T a spin)  net moment / saturation  wavevector
2      0.544         0.659         0.429          1.02            0.166            0.007                    0.15 0 0.75
2.68   0.555         0.614         0.412          1.14            0.136            0.007                    0.15 0 0
3.56   0.624         0.560         0.407          1.25            0.126            0.008                    0.15 0 0.5
4.72   0.510         0.500         0.399          0.92            0.128            0.009                    0.15 0 0
5.84   0.503         0.505         0.428          0.93            0.122            0.010                    0.15 0 0
7.75   0.498         0.479         0.342          0.70            0.118            0.011                    0.15 0 0.75
10     0.447         0.457         0.220          0.71            0.111            0.012                    0.1 0 0.25
12.7   0.389         0.359         0.170          0.65            0.115            0.014                    0.1 0 0.75
16.9   0.312         0.235         0.130          0.57            0.0967           0.015                    0.1 0 0.5

Peaks in that Monte Carlo, polymorph S188
spins  peak of m's variance (K)  maximum of smoothed C (K)  its height (k_B a spin)
480    7.27                      2.68                       1.31
896    12.14                     3.56                       1.59
3840   3.18                      3.09                       1.41
peak of m's variance for 8 sets of couplings drawn from the fit's errors, each cooled through half as many temperatures, 480 spins (K): 6.05, 6.88, 5.21, 3.28, 7.45, 2.63, 3.35, 3.43
their standard deviation (K): 1.85
m at the lowest temperature (2 K), from the smallest cell to the largest: 0.544, 0.659, 0.429
the largest cell's strongest wavevector at the 7 temperatures below the peak: 0.15 0 0.75 at 4; 0.15 0 0 at 3
its highest m there: 0.464, too low to establish an order with one wavevector
m stays large well above the peak of its variance, so that peak may lie below the temperature at which the order is lost

The lowest order after its own relaxation in r²SCAN+U+D4, polymorph S188. A supercell has its own k-mesh, so this energy doesn't compare with the primitive cell's
state         atoms  volume (Å³ an atom)  space group  E (eV)         gap (eV)  moments (μB)
lowest order  36     33.541               P1           -235314.39678  1.828     Fe +3.68,+3.68,-3.68,-3.68 Ni +1.62,+1.62,+1.62,+1.62 I |m| 0.00 to 0.13



Our DFT code, the lowest of the runs with spin–orbit coupling, polymorph S188. Fully relativistic potentials give this energy a zero of its own.
  R²SCAN+U gives a shell that isn't half full too little orbital moment, in an f shell by several times, so its orbital and total
  moments here are unreliable
Magnetization: |M| = 7.9562 μB,  M = (+5.6263, +5.6254, +0.0004) μB
E sigma→0 (E₀):  -235001.200876 eV
--- Hubbard shell moments (per corrected site; Tr N in electrons; μ in μ_B) ---
  shell 0 (Fe): Tr N=6.2944  μ_S=(+2.6087, +2.6086, +0.0000)  μ_L=(+0.0517, +0.0521, +0.0011)  μ=(+2.6604, +2.6607, +0.0011)
  shell 1 (Fe): Tr N=6.2954  μ_S=(+2.6079, +2.6078, -0.0002)  μ_L=(+0.0376, +0.0341, -0.0072)  μ=(+2.6454, +2.6419, -0.0074)
  shell 2 (Ni): Tr N=8.3965  μ_S=(+1.1216, +1.1215, +0.0001)  μ_L=(+0.0522, +0.0518, +0.0004)  μ=(+1.1739, +1.1733, +0.0004)
  shell 3 (Ni): Tr N=8.3940  μ_S=(+1.1236, +1.1235, +0.0000)  μ_L=(+0.0523, +0.0520, +0.0002)  μ=(+1.1759, +1.1755, +0.0003)
  shell 4 (Fe): Tr N=6.2951  μ_S=(-2.6081, -2.6080, -0.0000)  μ_L=(-0.0518, -0.0523, -0.0011)  μ=(-2.6598, -2.6602, -0.0012)
  (the other shells' lines are left out)

Our DFT code, high-frequency dielectric tensor by linear response in HSE06, polymorph S188, and the hybrid's share of exact exchange
  4.794    0.002   -0.000
  0.002    4.869    0.082
 -0.000    0.082    3.949
3 / trace = 3 / 13.612 = 0.22
Our DFT code warned that the k-mesh looks too coarse for this response.

On the structure relaxed in r2SCAN+EpsX+D4, polymorph S188 (36 atoms, Pm, 32.967 Å³ an atom). The gaps are between the points of a coarse k-mesh, and so are upper limits
method and order                E (eV)         gap (eV)  net moment (μB)  moments (μB)
r2SCAN+EpsX+D4, lowest order    -235309.20688  3.495     8.0              Fe +3.67,+3.67,-3.67,-3.67 Ni +1.63,+1.63,+1.63,+1.63 I |m| 0.00 to 0.13
r2SCAN+EpsX+D4, parallel spins  -235309.19269  3.481     24.0             Fe +3.68,+3.67,+3.68,+3.67 Ni +1.63,+1.63,+1.63,+1.63 I |m| 0.00 to 0.14
HSE06+D4, lowest order          -234997.42096  2.48      8.0              Fe +3.64,+3.64,-3.63,-3.63 Ni +1.56,+1.56,+1.56,+1.56 I |m| 0.00 to 0.15

The lowest order's own cell after that relaxation, and its moments over 0.3 μB, polymorph S188
a =  -4.1177   0.0004   0.0024  (Å; length 4.118)
b =   0.0038  13.9950  -0.0085  (Å; length 13.995)
c =  -0.0084   4.5219 -20.5971  (Å; length 21.088)
element  fractional position   moment (μB)
Fe       0.9956 0.5523 0.8385  +3.67
Fe       0.4956 0.3015 0.8391  +3.67
Ni       0.4960 0.6958 0.1627  +1.62
Ni       0.9958 0.4452 0.1630  +1.63
Fe       0.9956 0.0523 0.8386  -3.67
Fe       0.4955 0.8015 0.8392  -3.67
Ni       0.4960 0.1958 0.1627  +1.62
Ni       0.9958 0.9452 0.1630  +1.63

Starting structure, polymorph S190, as r²SCAN+rVV10 relaxed it
atoms  volume (Å³ an atom)
36     33.749

Our DFT code, linear response in r²SCAN+U, polymorph S190, in a first state, with U in = Fe 4.0 eV, Ni 4.0 eV, cell repeated 2×1×1
Crystal: 72 atoms, lattice volume = 2429.900 Å³
Fe (atom 0 and its equivalents): n₀ = 6.2873, χ₀ = -0.1064 eV⁻¹, χ = -0.0786 eV⁻¹, U = 3.324 eV
Fe (atom 1 and its equivalents): n₀ = 6.2887, χ₀ = -0.1064 eV⁻¹, χ = -0.0786 eV⁻¹, U = 3.323 eV
Fe (atom 2 and its equivalents): n₀ = 6.2870, χ₀ = -0.1065 eV⁻¹, χ = -0.0786 eV⁻¹, U = 3.328 eV
Fe (atom 3 and its equivalents): n₀ = 6.2885, χ₀ = -0.1064 eV⁻¹, χ = -0.0786 eV⁻¹, U = 3.326 eV
Ni (atom 4 and its equivalents): n₀ = 8.4046, χ₀ = -0.1803 eV⁻¹, χ = -0.1057 eV⁻¹, U = 3.910 eV
Ni (atom 5 and its equivalents): n₀ = 8.4099, χ₀ = -0.1828 eV⁻¹, χ = -0.1064 eV⁻¹, U = 3.927 eV
Ni (atom 6 and its equivalents): n₀ = 8.4047, χ₀ = -0.1802 eV⁻¹, χ = -0.1057 eV⁻¹, U = 3.910 eV
Ni (atom 7 and its equivalents): n₀ = 8.4094, χ₀ = -0.1825 eV⁻¹, χ = -0.1063 eV⁻¹, U = 3.926 eV

Our DFT code, linear response in r²SCAN+U, polymorph S190, in the lowest state of the search below, with U in = Fe 3.33 eV, Ni 3.92 eV, cell repeated 2×1×1
Crystal: 72 atoms, lattice volume = 2429.900 Å³
Fe (atom 0 and its equivalents): n₀ = 6.3099, χ₀ = -0.1179 eV⁻¹, χ = -0.0834 eV⁻¹, U = 3.509 eV
Fe (atom 1 and its equivalents): n₀ = 6.3113, χ₀ = -0.1177 eV⁻¹, χ = -0.0833 eV⁻¹, U = 3.508 eV
Fe (atom 2 and its equivalents): n₀ = 6.3097, χ₀ = -0.1180 eV⁻¹, χ = -0.0834 eV⁻¹, U = 3.511 eV
Fe (atom 3 and its equivalents): n₀ = 6.3112, χ₀ = -0.1178 eV⁻¹, χ = -0.0833 eV⁻¹, U = 3.509 eV
Ni (atom 4 and its equivalents): n₀ = 8.4080, χ₀ = -0.1819 eV⁻¹, χ = -0.1052 eV⁻¹, U = 4.011 eV
Ni (atom 5 and its equivalents): n₀ = 8.4134, χ₀ = -0.1844 eV⁻¹, χ = -0.1058 eV⁻¹, U = 4.026 eV
Ni (atom 6 and its equivalents): n₀ = 8.4082, χ₀ = -0.1818 eV⁻¹, χ = -0.1051 eV⁻¹, U = 4.011 eV
Ni (atom 7 and its equivalents): n₀ = 8.4129, χ₀ = -0.1841 eV⁻¹, χ = -0.1058 eV⁻¹, U = 4.025 eV



Occupation-matrix control in r²SCAN+U, polymorph S190, Fe with 6 electrons: 9 of 9 starts converged (the shell has 5 high-spin fillings), and the lowest 9 are listed
start                         above lowest (eV an ion)  gap (eV)  moments (μB)
↑ z2 xz yz x2-y2 xy, ↓ yz     0.0000                    1.95      Fe |m| 3.65 to 3.65 Ni |m| 1.59 to 1.59 I |m| 0.00 to 0.13
↑ z2 xz yz x2-y2 xy, ↓ xz     0.0000                    1.95      Fe |m| 3.65 to 3.65 Ni |m| 1.59 to 1.59 I |m| 0.00 to 0.13
↑ z2 xz yz x2-y2 xy, ↓ xy     0.0000                    1.95      Fe |m| 3.65 to 3.65 Ni |m| 1.59 to 1.59 I |m| 0.00 to 0.13
↑ z2 xz yz x2-y2 xy, ↓ x2-y2  0.5995                    1.36      Fe |m| 3.69 to 3.70 Ni |m| 1.59 to 1.59 I |m| 0.00 to 0.13
↑ z2 xz yz x2-y2 xy, ↓ z2     0.6438                    1.23      Fe |m| 3.69 to 3.69 Ni |m| 1.59 to 1.59 I |m| 0.00 to 0.13
↑ xz yz x2-y2 xy, ↓ xz yz     1.4445                    0.29      Fe |m| 2.21 to 2.25 Ni |m| 1.59 to 1.59 I |m| 0.00 to 0.17
↑ xz yz x2-y2 xy, ↓ yz xy     1.4529                    0.28      Fe |m| 2.22 to 2.27 Ni |m| 1.59 to 1.59 I |m| 0.00 to 0.17
↑ xz yz xy, ↓ xz yz xy        2.0896                    2.00      Fe |m| 0.00 to 0.00 Ni |m| 1.59 to 1.59 I |m| 0.00 to 0.13
↑ xz yz x2-y2, ↓ xz yz x2-y2  3.4840                    0.84      Fe |m| 0.00 to 0.00 Ni |m| 1.59 to 1.59 I |m| 0.00 to 0.13

Occupation-matrix control in r²SCAN+U, polymorph S190, Ni with 8 electrons: 12 of 12 starts converged (the shell has 10 high-spin fillings), and the lowest 10 are listed
start                               above lowest (eV an ion)  gap (eV)  moments (μB)
↑ z2 xz yz x2-y2 xy, ↓ xz yz xy     0.0000                    1.95      Fe |m| 3.65 to 3.65 Ni |m| 1.59 to 1.59 I |m| 0.00 to 0.13
↑ z2 xz yz x2-y2 xy, ↓ z2 xz yz     0.0000                    1.95      Fe |m| 3.65 to 3.65 Ni |m| 1.59 to 1.59 I |m| 0.00 to 0.13
↑ z2 xz yz x2-y2 xy, ↓ z2 xz x2-y2  0.0000                    1.95      Fe |m| 3.65 to 3.65 Ni |m| 1.59 to 1.59 I |m| 0.00 to 0.13
↑ z2 xz yz x2-y2 xy, ↓ z2 yz x2-y2  0.0000                    1.96      Fe |m| 3.65 to 3.65 Ni |m| 1.59 to 1.59 I |m| 0.00 to 0.13
↑ z2 xz yz x2-y2 xy, ↓ z2 x2-y2 xy  0.0000                    1.95      Fe |m| 3.65 to 3.65 Ni |m| 1.59 to 1.59 I |m| 0.00 to 0.13
↑ xz yz x2-y2 xy, ↓ xz yz x2-y2 xy  0.0000                    1.95      Fe |m| 3.65 to 3.65 Ni |m| 1.59 to 1.59 I |m| 0.00 to 0.13
↑ z2 xz yz xy, ↓ z2 xz yz xy        0.0000                    1.95      Fe |m| 3.65 to 3.65 Ni |m| 1.59 to 1.59 I |m| 0.00 to 0.13
↑ z2 xz yz x2-y2 xy, ↓ xz yz x2-y2  0.6992                    1.21      Fe |m| 3.65 to 3.65 Ni |m| 1.70 to 1.70
↑ z2 xz yz x2-y2 xy, ↓ xz x2-y2 xy  0.7050                    1.32      Fe |m| 3.65 to 3.65 Ni |m| 1.68 to 1.70
↑ z2 xz yz x2-y2 xy, ↓ z2 xz xy     0.7050                    1.32      Fe |m| 3.65 to 3.65 Ni |m| 1.68 to 1.70

U-ramping in r²SCAN+U, polymorph S190
share of U  E (eV)         gap (eV)
0           -235315.27036  0.633
0.1         -235314.6047   0.981
0.2         -235313.96592  1.234
0.4         -235312.74988  1.474
0.6         -235311.60249  1.626
0.8         -235310.52186  1.784
1           -235309.507    1.949
